# Phonons of S5 in DFT: PoGeO3

Calculated with VASP (r²SCAN+rVV10) and phonopy.

## The displacements

| Run | Atom | Displacement (Å) | Energy above the undisplaced cell (meV) | Restoring force over displacement (eV/Å²) | Electronic steps |
| --- | --- | --- | --- | --- | --- |
| 1 | O 1 | 0.0200 −0.0000 −0.0000 | 1.34 | 6.773 | 15 |
| 2 | O 1 | 0.0000 0.0200 0.0002 | 6.00 | 30.576 | 11 |
| 3 | O 1 | 0.0000 0.0058 0.0191 | 1.04 | 5.589 | 13 |
| 4 | O 3 | 0.0200 −0.0000 −0.0000 | 2.03 | 10.075 | 11 |
| 5 | O 3 | 0.0000 0.0200 0.0002 | 3.18 | 15.921 | 11 |
| 6 | O 3 | 0.0000 0.0058 0.0191 | 6.57 | 32.888 | 11 |
| 7 | O 5 | 0.0200 −0.0000 −0.0000 | 1.26 | 6.766 | 12 |
| 8 | O 5 | 0.0000 0.0200 0.0002 | 5.59 | 27.771 | 11 |
| 9 | O 5 | 0.0000 0.0058 0.0191 | 1.21 | 5.483 | 11 |
| 10 | O 7 | 0.0200 −0.0000 −0.0000 | 1.95 | 9.425 | 12 |
| 11 | O 7 | 0.0000 0.0200 0.0002 | 6.32 | 31.726 | 12 |
| 12 | O 7 | 0.0000 0.0058 0.0191 | 1.73 | 8.333 | 12 |
| 13 | O 9 | 0.0200 −0.0000 −0.0000 | 1.99 | 10.059 | 13 |
| 14 | O 9 | 0.0000 0.0200 0.0002 | 3.08 | 15.171 | 12 |
| 15 | O 9 | 0.0000 0.0058 0.0191 | 6.54 | 32.487 | 11 |
| 16 | O 11 | 0.0200 −0.0000 −0.0000 | 4.45 | 22.205 | 11 |
| 17 | O 11 | 0.0000 0.0200 0.0002 | 3.58 | 17.771 | 11 |
| 18 | O 11 | 0.0000 0.0058 0.0191 | 3.76 | 18.113 | 12 |
| 19 | O 13 | 0.0200 −0.0000 −0.0000 | 4.45 | 22.213 | 13 |
| 20 | O 13 | 0.0000 0.0200 0.0002 | 3.37 | 16.596 | 11 |
| 21 | O 13 | 0.0000 0.0058 0.0191 | 3.81 | 19.221 | 11 |
| 22 | O 15 | 0.0200 −0.0000 −0.0000 | 6.16 | 31.298 | 26 |
| 23 | O 15 | 0.0000 0.0200 0.0002 | 0.92 | 4.799 | 11 |
| 24 | O 15 | 0.0000 0.0058 0.0191 | 3.60 | 18.052 | 11 |
| 25 | O 17 | 0.0200 −0.0000 −0.0000 | 1.99 | 9.472 | 11 |
| 26 | O 17 | 0.0000 0.0200 0.0002 | 6.23 | 31.036 | 12 |
| 27 | O 17 | 0.0000 0.0058 0.0191 | 1.69 | 8.614 | 34 |
| 28 | O 19 | 0.0200 −0.0000 −0.0000 | 6.22 | 31.240 | 15 |
| 29 | O 19 | 0.0000 0.0200 0.0002 | 1.00 | 4.933 | 13 |
| 30 | O 19 | 0.0000 0.0058 0.0191 | 3.79 | 19.352 | 12 |
| 31 | O 21 | 0.0200 −0.0000 −0.0000 | 3.91 | 17.851 | 11 |
| 32 | O 21 | 0.0000 0.0200 0.0002 | 0.69 | 3.802 | 11 |
| 33 | O 21 | 0.0000 0.0058 0.0191 | 2.03 | 10.405 | 11 |
| 34 | O 23 | 0.0200 −0.0000 −0.0000 | 3.39 | 17.712 | 11 |
| 35 | O 23 | 0.0000 0.0200 0.0002 | 0.68 | 3.758 | 18 |
| 36 | O 23 | 0.0000 0.0058 0.0191 | 2.30 | 10.829 | 11 |
| 37 | Ge 25 | 0.0200 −0.0000 −0.0000 | 6.97 | 36.313 | 11 |
| 38 | Ge 25 | 0.0000 0.0200 0.0002 | 7.96 | 40.158 | 12 |
| 39 | Ge 25 | 0.0000 0.0058 0.0191 | 7.67 | 38.106 | 11 |
| 40 | Ge 27 | 0.0200 −0.0000 −0.0000 | 5.78 | 29.528 | 11 |
| 41 | Ge 27 | 0.0000 0.0200 0.0002 | 8.19 | 42.259 | 11 |
| 42 | Ge 27 | 0.0000 0.0058 0.0191 | 7.04 | 35.565 | 12 |
| 43 | Ge 29 | 0.0200 −0.0000 −0.0000 | 6.97 | 36.354 | 13 |
| 44 | Ge 29 | 0.0000 0.0200 0.0002 | 7.63 | 38.410 | 12 |
| 45 | Ge 29 | 0.0000 0.0058 0.0191 | 7.37 | 36.920 | 11 |
| 46 | Ge 31 | 0.0200 −0.0000 −0.0000 | 5.92 | 29.040 | 11 |
| 47 | Ge 31 | 0.0000 0.0200 0.0002 | 8.28 | 40.804 | 11 |
| 48 | Ge 31 | 0.0000 0.0058 0.0191 | 7.75 | 37.376 | 13 |
| 49 | Po 33 | 0.0200 −0.0000 −0.0000 | 3.70 | 18.921 | 12 |
| 50 | Po 33 | 0.0000 0.0200 0.0002 | 4.18 | 19.898 | 11 |
| 51 | Po 33 | 0.0000 0.0058 0.0191 | 4.00 | 19.389 | 11 |
| 52 | Po 35 | 0.0200 −0.0000 −0.0000 | 3.54 | 18.981 | 16 |
| 53 | Po 35 | 0.0000 0.0200 0.0002 | 3.70 | 18.533 | 11 |
| 54 | Po 35 | 0.0000 0.0058 0.0191 | 3.42 | 18.819 | 12 |
| 55 | Po 37 | 0.0200 −0.0000 −0.0000 | 1.18 | 6.142 | 11 |
| 56 | Po 37 | 0.0000 0.0200 0.0002 | 1.16 | 5.642 | 11 |
| 57 | Po 37 | 0.0000 0.0058 0.0191 | 0.23 | 1.753 | 14 |
| 58 | Po 39 | 0.0200 −0.0000 −0.0000 | 1.31 | 6.162 | 12 |
| 59 | Po 39 | 0.0000 0.0200 0.0002 | 1.05 | 5.704 | 11 |
| 60 | Po 39 | 0.0000 0.0058 0.0191 | 0.44 | 1.942 | 12 |
| 61 | O 1 | −0.0200 0.0000 0.0000 | 1.32 | 6.492 | 11 |
| 62 | O 1 | −0.0000 −0.0200 −0.0002 | 5.67 | 27.828 | 14 |
| 63 | O 1 | −0.0000 −0.0058 −0.0191 | 1.16 | 5.512 | 15 |
| 64 | O 3 | −0.0200 0.0000 0.0000 | 1.97 | 9.968 | 13 |
| 65 | O 3 | −0.0000 −0.0200 −0.0002 | 3.02 | 15.245 | 12 |
| 66 | O 3 | −0.0000 −0.0058 −0.0191 | 6.49 | 32.456 | 20 |
| 67 | O 5 | −0.0200 0.0000 0.0000 | 1.40 | 6.504 | 16 |
| 68 | O 5 | −0.0000 −0.0200 −0.0002 | 6.07 | 30.510 | 11 |
| 69 | O 5 | −0.0000 −0.0058 −0.0191 | 0.99 | 5.598 | 11 |
| 70 | O 7 | −0.0200 0.0000 0.0000 | 1.84 | 9.470 | 13 |
| 71 | O 7 | −0.0000 −0.0200 −0.0002 | 6.19 | 30.964 | 21 |
| 72 | O 7 | −0.0000 −0.0058 −0.0191 | 1.66 | 8.664 | 12 |
| 73 | O 9 | −0.0200 0.0000 0.0000 | 2.01 | 9.996 | 11 |
| 74 | O 9 | −0.0000 −0.0200 −0.0002 | 3.14 | 15.886 | 11 |
| 75 | O 9 | −0.0000 −0.0058 −0.0191 | 6.54 | 32.902 | 11 |
| 76 | O 11 | −0.0200 0.0000 0.0000 | 4.43 | 22.149 | 35 |
| 77 | O 11 | −0.0000 −0.0200 −0.0002 | 3.30 | 16.652 | 11 |
| 78 | O 11 | −0.0000 −0.0058 −0.0191 | 3.70 | 19.216 | 12 |
| 79 | O 13 | −0.0200 0.0000 0.0000 | 4.42 | 22.140 | 14 |
| 80 | O 13 | −0.0000 −0.0200 −0.0002 | 3.50 | 17.773 | 11 |
| 81 | O 13 | −0.0000 −0.0058 −0.0191 | 3.66 | 18.161 | 12 |
| 82 | O 15 | −0.0200 0.0000 0.0000 | 5.76 | 28.543 | 11 |
| 83 | O 15 | −0.0000 −0.0200 −0.0002 | 1.00 | 4.894 | 14 |
| 84 | O 15 | −0.0000 −0.0058 −0.0191 | 3.86 | 19.388 | 11 |
| 85 | O 17 | −0.0200 0.0000 0.0000 | 1.81 | 9.539 | 13 |
| 86 | O 17 | −0.0000 −0.0200 −0.0002 | 6.33 | 31.805 | 12 |
| 87 | O 17 | −0.0000 −0.0058 −0.0191 | 1.70 | 8.327 | 16 |
| 88 | O 19 | −0.0200 0.0000 0.0000 | 5.74 | 28.580 | 16 |
| 89 | O 19 | −0.0000 −0.0200 −0.0002 | 0.96 | 4.870 | 12 |
| 90 | O 19 | −0.0000 −0.0058 −0.0191 | 3.67 | 18.001 | 11 |
| 91 | O 21 | −0.0200 0.0000 0.0000 | 2.97 | 16.682 | 11 |
| 92 | O 21 | −0.0000 −0.0200 −0.0002 | 0.83 | 3.801 | 13 |
| 93 | O 21 | −0.0000 −0.0058 −0.0191 | 2.21 | 10.808 | 12 |
| 94 | O 23 | −0.0200 0.0000 0.0000 | 3.42 | 16.606 | 15 |
| 95 | O 23 | −0.0000 −0.0200 −0.0002 | 0.82 | 3.814 | 13 |
| 96 | O 23 | −0.0000 −0.0058 −0.0191 | 1.95 | 10.399 | 11 |
| 97 | Ge 25 | −0.0200 0.0000 0.0000 | 7.23 | 34.356 | 14 |
| 98 | Ge 25 | −0.0000 −0.0200 −0.0002 | 7.89 | 38.649 | 12 |
| 99 | Ge 25 | −0.0000 −0.0058 −0.0191 | 7.52 | 37.288 | 11 |
| 100 | Ge 27 | −0.0200 0.0000 0.0000 | 6.21 | 31.516 | 11 |
| 101 | Ge 27 | −0.0000 −0.0200 −0.0002 | 8.05 | 39.398 | 12 |
| 102 | Ge 27 | −0.0000 −0.0058 −0.0191 | 7.37 | 37.252 | 21 |
| 103 | Ge 29 | −0.0200 0.0000 0.0000 | 7.24 | 34.564 | 15 |
| 104 | Ge 29 | −0.0000 −0.0200 −0.0002 | 8.01 | 39.596 | 11 |
| 105 | Ge 29 | −0.0000 −0.0058 −0.0191 | 7.63 | 37.635 | 11 |
| 106 | Ge 31 | −0.0200 0.0000 0.0000 | 6.29 | 32.734 | 11 |
| 107 | Ge 31 | −0.0000 −0.0200 −0.0002 | 8.30 | 42.121 | 11 |
| 108 | Ge 31 | −0.0000 −0.0058 −0.0191 | 7.19 | 36.902 | 10 |
| 109 | Po 33 | −0.0200 0.0000 0.0000 | 4.13 | 20.247 | 11 |
| 110 | Po 33 | −0.0000 −0.0200 −0.0002 | 3.52 | 18.635 | 26 |
| 111 | Po 33 | −0.0000 −0.0058 −0.0191 | 3.62 | 18.719 | 11 |
| 112 | Po 35 | −0.0200 0.0000 0.0000 | 4.33 | 20.417 | 11 |
| 113 | Po 35 | −0.0000 −0.0200 −0.0002 | 4.02 | 19.995 | 13 |
| 114 | Po 35 | −0.0000 −0.0058 −0.0191 | 4.23 | 19.602 | 14 |
| 115 | Po 37 | −0.0200 0.0000 0.0000 | 1.28 | 6.197 | 11 |
| 116 | Po 37 | −0.0000 −0.0200 −0.0002 | 1.11 | 5.682 | 11 |
| 117 | Po 37 | −0.0000 −0.0058 −0.0191 | 0.40 | 1.932 | 11 |
| 118 | Po 39 | −0.0200 0.0000 0.0000 | 1.15 | 6.178 | 11 |
| 119 | Po 39 | −0.0000 −0.0200 −0.0002 | 1.20 | 5.598 | 12 |
| 120 | Po 39 | −0.0000 −0.0058 −0.0191 | 0.29 | 1.767 | 12 |

## The run that the report quotes

```
DAV:   5    -0.768824370255E+03   -0.69130E-03   -0.12484E-02  6376   0.174E+00    0.164E-01
DAV:   6    -0.768824911852E+03   -0.54160E-03   -0.90906E-03  7408   0.845E-01    0.199E-01
DAV:   7    -0.768825161703E+03   -0.24985E-03   -0.27753E-03  7320   0.229E-01    0.158E-01
DAV:   8    -0.768825185202E+03   -0.23498E-04   -0.21852E-04  6912   0.119E-01    0.984E-02
DAV:   9    -0.768825202212E+03   -0.17011E-04   -0.75520E-05  6704   0.886E-02    0.254E-02
DAV:  10    -0.768825207585E+03   -0.53733E-05   -0.49342E-05  6544   0.487E-02    0.220E-02
DAV:  11    -0.768825206994E+03    0.59163E-06   -0.31609E-06  3152   0.140E-02
   1 F= -.76882521E+03 E0= -.76882521E+03  d E =-.489937E-12
```

```
  FREE ENERGIE OF THE ION-ELECTRON SYSTEM (eV)
  ---------------------------------------------------
  free  energy   TOTEN  =      -768.82520699 eV

  energy  without entropy=     -768.82520699  energy(sigma->0) =     -768.82520699
 POSITION                                       TOTAL-FORCE (eV/Angst)
 -----------------------------------------------------------------------------------
      1.48894      4.68424      8.14253        -0.000805     -0.007562      0.009896
      5.89953      4.67832      8.13662         0.002534     -0.006745      0.007357
      3.65905      5.60608      4.56747        -0.043157      0.221254      0.154314
      8.06964      5.60016      4.56155        -0.001999      0.001002      0.000241
      3.69711      8.47805      5.28857         0.103542      0.483704     -0.125156
      8.10770      8.47214      5.28265         0.004074      0.006475     -0.011344
      3.14984      3.01230      1.56079        -0.004844     -0.012841     -0.002354
      7.56043      3.00638      1.55487        -0.003237     -0.009238     -0.003336
      1.45992      7.55318      8.87278        -0.001859     -0.003140      0.000153
      5.87051      7.54726      8.86687         0.006685     -0.001245      0.003488
      1.19919      4.58730      2.89011        -0.006178     -0.003017     -0.008416
      5.60978      4.58139      2.88420         0.013180     -0.008237     -0.018384
      3.40441      5.88850      1.68985        -0.005562     -0.003869     -0.016425
      7.81500      5.88258      1.68393         0.000721     -0.000070      0.001905
      3.76890      6.42362      7.39475        -0.020554      0.056523     -0.076354
      8.17949      6.41770      7.38884        -0.002437     -0.001605      0.002004
      0.95609      7.46333      3.01632        -0.005432      0.006400      0.003115
      5.36668      7.45742      3.01040        -0.003957      0.028323      0.006328
      1.56269      6.74156      6.04059         0.020014      0.033912     -0.002376
      5.97328      6.73565      6.03467         0.003719      0.009470     -0.000638
      3.05430      9.53132      2.94880        -0.013229     -0.006537      0.022308
      7.46489      9.52541      2.94289        -0.025491      0.004050      0.005752
      0.83234      0.94086      1.61748         0.006047      0.000830     -0.006123
      5.24293      0.93494      1.61156        -0.000859      0.000241      0.013526
      0.09865      5.94744      3.06952         0.017737     -0.005769      0.000813
      4.50924      5.94152      3.06360        -0.025119     -0.024384      0.056166
      3.29883      6.89479      5.74646        -0.086714     -0.840477      0.086469
      7.70939      6.86888      5.74036         0.004233      0.001847      0.003273
      2.29928      4.53175      1.51225         0.018187      0.017227      0.008242
      6.70987      4.52584      1.50634         0.004081      0.009332      0.006754
      1.09473      6.29017      7.68962         0.016073     -0.002976     -0.025870
      5.50532      6.28426      7.68370        -0.033858     -0.002695     -0.023877
      2.71058      1.12608      0.84152        -0.001222      0.004912     -0.017404
      7.12117      1.12017      0.83560         0.011169     -0.002527     -0.009990
      0.52191      9.35317      3.72631         0.001531      0.001100      0.017028
      4.93250      9.34725      3.72040         0.063737      0.034325     -0.061195
      4.00587      2.85214      6.08090         0.001025      0.016711     -0.002186
      8.41646      2.84622      6.07499         0.002725     -0.000865     -0.000684
      1.81496     10.30381      7.35850        -0.010957      0.006240      0.003976
      6.22555     10.29789      7.35259        -0.003545     -0.000080     -0.000999
 -----------------------------------------------------------------------------------
    total drift:                                0.045139      0.032441     -0.021752
```

## Frequencies at the wave vectors that the supercell holds, in THz

(0.500, 0.000, 0.000): 0.76 0.88 1.37 1.39 1.74 1.82 2.07 2.09 2.79 2.84 3.17 3.22 3.45 3.48 3.62 3.63 4.11 4.11 4.40 4.40 5.04 5.07 5.56 5.58 5.78 5.81 6.89 6.91 7.50 7.55 8.17 8.18 8.88 8.90 9.70 9.73 11.05 11.09 12.71 12.72 13.42 13.43 16.47 16.48 17.49 17.49 18.56 18.60 18.79 18.87 23.33 23.34 23.95 23.97 24.65 24.68 26.11 26.12 26.60 26.62

Further known sources of error: the phonons' missing dipole–dipole term.
